# Phonons of MgBe2As2 in DFT: Ba12Mg7Be2As6Cl24

Calculated with VASP (r²SCAN+rVV10) and phonopy.

## The displacements

| Run | Atom | Displacement (Å) | Energy above the undisplaced cell (meV) | Restoring force over displacement (eV/Å²) | Electronic steps |
| --- | --- | --- | --- | --- | --- |
| 1 | Be 1 | 0.0066 −0.0115 −0.0150 | 1.26 | 5.729 | 13 |
| 2 | Mg 37 | 0.0066 −0.0115 −0.0150 | 0.79 | 3.884 | 14 |
| 3 | As 55 | 0.0066 −0.0115 −0.0150 | 1.60 | 9.443 | 14 |
| 4 | Be 1 | −0.0066 0.0115 0.0150 | 1.04 | 5.704 | 13 |
| 5 | As 55 | −0.0066 0.0115 0.0150 | 2.21 | 9.442 | 13 |
| 6 | Mg 37 | −0.0066 0.0115 0.0150 | 0.79 | 3.884 | 14 |

## The run that the report quotes

```
DAV:   8    -0.783721740843E+03    0.36086E-04   -0.33720E-04  8544   0.152E-01    0.337E-02
DAV:   9    -0.783721746145E+03   -0.53020E-05   -0.14302E-04  7640   0.118E-01    0.108E-02
DAV:  10    -0.783721770378E+03   -0.24233E-04   -0.14734E-04  6992   0.774E-02    0.609E-03
DAV:  11    -0.783721776414E+03   -0.60359E-05   -0.32679E-05  5520   0.601E-02    0.338E-03
DAV:  12    -0.783721780450E+03   -0.40362E-05   -0.46558E-06  4720   0.254E-02    0.155E-03
DAV:  13    -0.783721783233E+03   -0.27831E-05   -0.75349E-06  5152   0.140E-02    0.716E-04
DAV:  14    -0.783721783374E+03   -0.14091E-06   -0.18099E-06  3968   0.968E-03
   1 F= -.78372178E+03 E0= -.78372178E+03  d E =-.302142E-12
```

```
  FREE ENERGIE OF THE ION-ELECTRON SYSTEM (eV)
  ---------------------------------------------------
  free  energy   TOTEN  =      -783.72178337 eV

  energy  without entropy=     -783.72178337  energy(sigma->0) =     -783.72178337
 POSITION                                       TOTAL-FORCE (eV/Angst)
 -----------------------------------------------------------------------------------
     -3.77505     -8.71812    -10.38200         0.016943     -0.014687      0.009381
      0.00000     -8.71812    -10.38200        -0.001309      0.000194      0.007393
      3.77506     -8.71812    -10.38200         0.014798     -0.001456     -0.002304
     -0.00000    -15.25670    -10.38200         0.004404     -0.043979     -0.013214
     -1.88753     -5.44882    -10.38200         0.000161     -0.001228      0.006646
      1.88753     -5.44882    -10.38200        -0.000970     -0.000112      0.007148
     -1.88753    -11.98741    -10.38200        -0.002250      0.001690      0.006597
      1.88753    -11.98741    -10.38200         0.002312      0.000143      0.005821
      0.00000     -2.17953    -10.38200         0.000562      0.001678      0.006140
     -3.77505     -8.71812     -3.99551         0.001649     -0.000718      0.009805
      0.00000     -8.71812     -3.99551        -0.000189      0.000273      0.007066
      3.77506     -8.71812     -3.99551        -0.001272     -0.000231      0.009354
     -0.00000    -15.25670     -3.99551        -0.000229      0.000612      0.008905
     -1.88753     -5.44882     -3.99551         0.000310     -0.000507      0.006891
      1.88753     -5.44882     -3.99551        -0.000208     -0.000241      0.006683
     -1.88753    -11.98741     -3.99551        -0.000189      0.000294      0.007023
      1.88753    -11.98741     -3.99551        -0.000172      0.000278      0.006989
      0.00000     -2.17953     -3.99551         0.000287     -0.000022      0.007100
     -0.00000    -17.43623     -8.77749         0.002544     -0.004482     -0.050295
     -1.88753     -7.62835     -8.77749         0.000639      0.000702     -0.008622
      1.88752     -7.62835     -8.77749        -0.001678      0.001040     -0.007565
     -1.88753    -14.16694     -8.77749        -0.002931      0.001601     -0.007596
      1.88752    -14.16694     -8.77749         0.003324      0.001517     -0.008667
     -0.00000     -4.35906     -8.77749        -0.000281      0.000494     -0.007586
     -3.77506    -10.89764     -8.77749        -0.000541     -0.001175     -0.009702
     -0.00000    -10.89764     -8.77749         0.000047     -0.000062     -0.007460
      3.77505    -10.89764     -8.77749         0.000583     -0.002544     -0.009718
     -0.00000    -17.43623     -2.39099         0.000322     -0.000537     -0.005003
     -1.88753     -7.62835     -2.39099        -0.001658     -0.001748     -0.007025
      1.88752     -7.62835     -2.39099         0.001415     -0.001753     -0.006868
     -1.88753    -14.16694     -2.39099         0.001719     -0.000209     -0.006465
      1.88752    -14.16694     -2.39099        -0.001309     -0.000296     -0.006223
     -0.00000     -4.35906     -2.39099        -0.000235      0.000419     -0.006602
     -3.77506    -10.89764     -2.39099         0.000413      0.002028     -0.006779
     -0.00000    -10.89764     -2.39099         0.000015     -0.000004     -0.006667
      3.77505    -10.89764     -2.39099        -0.000259      0.001509     -0.006372
      0.00000      0.00000      0.00000        -0.000645     -0.021049     -0.017155
     -1.88753     -9.80788      0.00000        -0.001778      0.000372      0.000002
      1.88753     -9.80788      0.00000         0.001282     -0.000555     -0.000755
      3.77505     -6.53859      0.00000         0.003142     -0.001181     -0.000933
     -3.77506     -6.53859      0.00000         0.006789      0.005295     -0.008722
     -0.00000     -6.53859      0.00000        -0.000785      0.000121     -0.000497
      1.88753     -3.26929      0.00000        -0.000756      0.001362     -0.000379
     -0.00000    -13.07717      0.00000         0.000556      0.000039     -0.001503
     -1.88753     -3.26929      0.00000         0.000233      0.000756     -0.000281
      0.00000      0.00000     -6.38650         0.001077     -0.001195      0.002012
     -1.88753     -9.80788     -6.38650         0.000775     -0.000373      0.001867
      1.88753     -9.80788     -6.38650        -0.002528     -0.001304      0.002419
      3.77505     -6.53859     -6.38650        -0.001892     -0.000159      0.002959
     -3.77506     -6.53859     -6.38650         0.002269     -0.001181      0.002487
     -0.00000     -6.53859     -6.38650        -0.000343     -0.000264      0.001271
      1.88753     -3.26929     -6.38650        -0.000318      0.000594      0.000945
     -0.00000    -13.07717     -6.38650        -0.000067      0.004812      0.002981
     -1.88753     -3.26929     -6.38650         0.000343      0.000181      0.000612
      0.00663    -17.44772    -11.10799        -0.063959      0.109824      0.118523
     -1.88753     -7.62835    -11.09303         0.006779      0.000376     -0.016401
      1.88752     -7.62835    -11.09303         0.008160      0.002237     -0.017239
     -1.88753    -14.16694    -11.09303         0.006365     -0.012440     -0.016784
      1.88752    -14.16694    -11.09303        -0.004794     -0.002982     -0.015473
     -0.00000     -4.35906    -11.09303         0.000008      0.000009     -0.019150
     -3.77506    -10.89764    -11.09303         0.010570     -0.012225     -0.015066
     -0.00000    -10.89764    -11.09303         0.000012     -0.000004     -0.019160
      3.77505    -10.89764    -11.09303        -0.008899     -0.006319     -0.014663
     -0.00000    -17.43623     -4.70653        -0.000137      0.000253     -0.020799
     -1.88753     -7.62835     -4.70653         0.000869      0.000637     -0.020862
      1.88752     -7.62835     -4.70653        -0.000431      0.000300     -0.021195
     -1.88753    -14.16694     -4.70653         0.000201      0.000044     -0.021432
      1.88752    -14.16694     -4.70653        -0.000355      0.000055     -0.021387
     -0.00000     -4.35906     -4.70653         0.000093     -0.000140     -0.019277
     -3.77506    -10.89764     -4.70653        -0.000019     -0.000910     -0.020817
     -0.00000    -10.89764     -4.70653         0.000094     -0.000145     -0.019298
      3.77505    -10.89764     -4.70653        -0.000132     -0.000235     -0.021079
     -3.77505     -8.71812     -8.06647        -0.005053      0.004440      0.014437
      0.00000     -8.71812     -8.06647         0.000318     -0.001038      0.019282
      3.77506     -8.71812     -8.06647         0.007598      0.007441      0.006535
     -0.00000    -15.25670     -8.06647        -0.001336     -0.014043     -0.001388
     -1.88753     -5.44882     -8.06647        -0.000480     -0.000063      0.019007
      1.88753     -5.44882     -8.06647         0.000874     -0.000417      0.018674
     -1.88753    -11.98741     -8.06647         0.001309     -0.000014      0.020144
      1.88753    -11.98741     -8.06647        -0.001266      0.000332      0.021032
      0.00000     -2.17953     -8.06647        -0.000106     -0.000123      0.019301
     -3.77505     -8.71812     -1.67997         0.003592     -0.001198      0.009865
      0.00000     -8.71812     -1.67997         0.000085      0.000173      0.018909
      3.77506     -8.71812     -1.67997        -0.003432     -0.000193      0.012294
     -0.00000    -15.25670     -1.67997        -0.000789      0.002386      0.014654
     -1.88753     -5.44882     -1.67997         0.000150      0.000551      0.018696
      1.88753     -5.44882     -1.67997         0.000101      0.000156      0.019033
     -1.88753    -11.98741     -1.67997        -0.000160     -0.000321      0.018669
      1.88753    -11.98741     -1.67997         0.000269     -0.000285      0.018505
      0.00000     -2.17953     -1.67997        -0.000220     -0.000870      0.018372
 -----------------------------------------------------------------------------------
    total drift:                                0.000365      0.000177      0.000129
```

## Frequencies at the wave vectors that the supercell holds, in THz

(0.000, 0.000, 0.500): 1.81 1.81 2.16 2.16 3.97 5.34 5.69 5.69 8.98 12.16 13.20 13.20 13.62 13.62 15.24

(0.000, 0.333, 0.500): 2.59 2.89 3.85 3.90 5.42 5.62 5.88 6.70 6.89 11.22 11.92 12.31 12.93 14.52 15.98

(0.000, −0.333, 0.000): 2.60 3.03 3.27 4.36 5.09 5.55 5.92 6.88 7.35 11.22 11.87 12.26 13.04 14.80 15.12

(0.333, 0.333, 0.500): 3.28 3.28 4.54 4.93 4.93 5.17 6.78 7.13 7.13 11.26 11.26 12.53 13.40 14.33 14.33

(0.333, 0.333, 0.000): 3.83 3.83 4.09 5.82 5.94 5.94 6.30 6.30 6.32 11.30 11.30 12.51 13.54 13.54 13.63

Further known sources of error: the phonons' missing dipole–dipole term.
